# A comparison of methods: Zr2Si3Se9O

The nominal charges in Zr2Si3Se9O are Zr +4, Si +4, Se -2 and O -2.

VASP's OUTCAR for polymorph S1, relaxed in r2SCAN+D3(BJ)
  FREE ENERGIE OF THE ION-ELECTRON SYSTEM (eV)
  ---------------------------------------------------
  free  energy   TOTEN  =      -688.47836929 eV
  energy  without entropy=     -688.47836929  energy(sigma->0) =     -688.47836929
 Edisp (eV)   -6.41954
  in kB      -0.46436    -6.55544     0.06209     0.00000     0.00000    -0.11568
  external pressure =       -2.32 kB  Pullay stress =        0.00 kB
 VOLUME and BASIS-vectors are now :
 -----------------------------------------------------------------------------
  energy-cutoff  :      600.00
  volume of cell :     1162.43
      direct lattice vectors                 reciprocal lattice vectors
     0.000000000 -3.578464556  0.000000000    -0.033317147 -0.279449463 -0.000852822
   -15.007524928  1.789232278  0.009287876    -0.066634295 -0.000000000 -0.001705644
     0.554060973  0.000000000-21.645462512    -0.000028592 -0.000000000 -0.046199791
  length of vectors
     3.578464556 15.113809674 21.652552527     0.281429853  0.066656121  0.046199800

VASP's OUTCAR for polymorph S1, relaxed in r2SCAN+D4
  FREE ENERGIE OF THE ION-ELECTRON SYSTEM (eV)
  ---------------------------------------------------
  free  energy   TOTEN  =      -686.80302242 eV
  energy  without entropy=     -686.80302242  energy(sigma->0) =     -686.80302242
  Edisp (eV):   -4.64994
  in kB      -0.38372    -6.37283     0.11428     0.00000     0.00000    -0.11728
  external pressure =       -2.21 kB  Pullay stress =        0.00 kB
 VOLUME and BASIS-vectors are now :
 -----------------------------------------------------------------------------
  energy-cutoff  :      600.00
  volume of cell :     1183.60
      direct lattice vectors                 reciprocal lattice vectors
     0.000000000 -3.582577254  0.000000000    -0.032982108 -0.279128663 -0.000754747
   -15.158984288  1.791288627 -0.032782712    -0.065964216 -0.000000000 -0.001509495
     0.498701715  0.000000000-21.793029693     0.000099228 -0.000000000 -0.045883961
  length of vectors
     3.582577254 15.264488013 21.798734977     0.281071521  0.065981485  0.045884068

VASP's OUTCAR for polymorph S1, relaxed in r2SCAN+rVV10
  FREE ENERGIE OF THE ION-ELECTRON SYSTEM (eV)
  ---------------------------------------------------
  free  energy   TOTEN  =      -674.80196610 eV
  energy  without entropy=     -674.80196610  energy(sigma->0) =     -674.80196610
  in kB      -0.44943    -6.37225     0.10446     0.00000    -0.00000    -0.18085
  external pressure =       -2.24 kB  Pullay stress =        0.00 kB
 VOLUME and BASIS-vectors are now :
 -----------------------------------------------------------------------------
  energy-cutoff  :      600.00
  volume of cell :     1169.61
      direct lattice vectors                 reciprocal lattice vectors
     0.000000000 -3.582930487  0.000000000    -0.033273616 -0.279101145 -0.000783703
   -15.027404808  1.791465244  0.020536391    -0.066547232 -0.000000000 -0.001567406
     0.511664998  0.000000000-21.723722918    -0.000062910 -0.000000000 -0.046034107
  length of vectors
     3.582930487 15.133825185 21.729747778     0.281078631  0.066565688  0.046034150

VASP's OUTCAR for polymorph S3, relaxed in r2SCAN+D3(BJ)
  FREE ENERGIE OF THE ION-ELECTRON SYSTEM (eV)
  ---------------------------------------------------
  free  energy   TOTEN  =      -688.31598313 eV
  energy  without entropy=     -688.31598313  energy(sigma->0) =     -688.31598313
 Edisp (eV)   -6.31269
  in kB      -6.29022    -0.33153     0.27452     0.02193    -0.08153    -0.03535
  external pressure =       -2.12 kB  Pullay stress =        0.00 kB
 VOLUME and BASIS-vectors are now :
 -----------------------------------------------------------------------------
  energy-cutoff  :      600.00
  volume of cell :     1183.87
      direct lattice vectors                 reciprocal lattice vectors
     3.577361287 -0.001204945 -0.000414201     0.279549657  0.033331488  0.024041860
    -1.790798965 15.020167994 -0.001136201     0.000022766  0.066580088  0.002937396
    -1.779128199 -0.971488330 22.033895316     0.000005256  0.000004060  0.045385225
  length of vectors
     3.577361514 15.126546492 22.126943519     0.282554437  0.066644857  0.045385225

VASP's OUTCAR for polymorph S3, relaxed in r2SCAN+D4
  FREE ENERGIE OF THE ION-ELECTRON SYSTEM (eV)
  ---------------------------------------------------
  free  energy   TOTEN  =      -686.67216339 eV
  energy  without entropy=     -686.67216339  energy(sigma->0) =     -686.67216339
  Edisp (eV):   -4.57660
  in kB      -6.10046    -0.27523     0.20931     0.01882    -0.06164    -0.02871
  external pressure =       -2.06 kB  Pullay stress =        0.00 kB
 VOLUME and BASIS-vectors are now :
 -----------------------------------------------------------------------------
  energy-cutoff  :      600.00
  volume of cell :     1205.57
      direct lattice vectors                 reciprocal lattice vectors
     3.581533450 -0.001137158 -0.000250264     0.279222135  0.032951768  0.023754982
    -1.792597090 15.160908903  0.040161440     0.000021132  0.065954362  0.002734222
    -1.780207561 -0.919796792 22.200912458     0.000003109 -0.000118940  0.045038515
  length of vectors
     3.581533639 15.266570539 22.291156970     0.282161512  0.066011016  0.045038672

VASP's OUTCAR for polymorph S3, relaxed in r2SCAN+rVV10
  FREE ENERGIE OF THE ION-ELECTRON SYSTEM (eV)
  ---------------------------------------------------
  free  energy   TOTEN  =      -674.64808592 eV
  energy  without entropy=     -674.64808592  energy(sigma->0) =     -674.64808592
  in kB      -6.49621    -0.37840     0.03896    -0.01694     0.14175    -0.02674
  external pressure =       -2.28 kB  Pullay stress =        0.00 kB
 VOLUME and BASIS-vectors are now :
 -----------------------------------------------------------------------------
  energy-cutoff  :      600.00
  volume of cell :     1190.89
      direct lattice vectors                 reciprocal lattice vectors
     3.582781025  0.000996579 -0.000651301     0.279118195 -0.033213340 -0.021078484
     1.790151147 15.038901561  0.008141549    -0.000019021  0.066498044 -0.002884804
     1.783341065  0.959379667 22.103047329     0.000008232 -0.000025473  0.045243072
  length of vectors
     3.582781223 15.145074037 22.195617043     0.281876560  0.066560591  0.045243080

VASP's OUTCAR for polymorph S2, relaxed in r2SCAN+D3(BJ)
  FREE ENERGIE OF THE ION-ELECTRON SYSTEM (eV)
  ---------------------------------------------------
  free  energy   TOTEN  =      -688.32691876 eV
  energy  without entropy=     -688.32691876  energy(sigma->0) =     -688.32691876
 Edisp (eV)   -6.33894
  in kB      -6.27097    -0.27777     0.24597     0.00471    -0.14940     0.00115
  external pressure =       -2.10 kB  Pullay stress =        0.00 kB
 VOLUME and BASIS-vectors are now :
 -----------------------------------------------------------------------------
  energy-cutoff  :      600.00
  volume of cell :     1180.44
      direct lattice vectors                 reciprocal lattice vectors
     3.577145147  0.000429890 -0.000201726     0.279556592 -0.033599911  0.000311046
     1.785615846 14.856563734 -0.004708935    -0.000008124  0.067311099 -0.000609249
    -0.000550273  0.201049271 22.212355418     0.000002537  0.000013965  0.045019863
  length of vectors
     3.577145178 14.963486629 22.213265278     0.281568711  0.067313857  0.045019865

VASP's OUTCAR for polymorph S2, relaxed in r2SCAN+D4
  FREE ENERGIE OF THE ION-ELECTRON SYSTEM (eV)
  ---------------------------------------------------
  free  energy   TOTEN  =      -686.67710745 eV
  energy  without entropy=     -686.67710745  energy(sigma->0) =     -686.67710745
  Edisp (eV):   -4.59080
  in kB      -6.18653    -0.31916     0.05162     0.00508    -0.10959    -0.00198
  external pressure =       -2.15 kB  Pullay stress =        0.00 kB
 VOLUME and BASIS-vectors are now :
 -----------------------------------------------------------------------------
  energy-cutoff  :      600.00
  volume of cell :     1203.48
      direct lattice vectors                 reciprocal lattice vectors
     3.581356782  0.000473177 -0.000247780     0.279228203 -0.033231030  0.000379984
     1.787895854 15.023327976  0.025579142    -0.000008846  0.066565461 -0.000740312
    -0.000833378  0.248774780 22.368685023     0.000003103 -0.000076487  0.044706206
  length of vectors
     3.581356822 15.129362490 22.370068379     0.281198924  0.066569578  0.044706271

VASP's OUTCAR for polymorph S2, relaxed in r2SCAN+rVV10
  FREE ENERGIE OF THE ION-ELECTRON SYSTEM (eV)
  ---------------------------------------------------
  free  energy   TOTEN  =      -674.65963873 eV
  energy  without entropy=     -674.65963873  energy(sigma->0) =     -674.65963873
  in kB      -6.51467    -0.42615     0.01457     0.01397     0.13605     0.01183
  external pressure =       -2.31 kB  Pullay stress =        0.00 kB
 VOLUME and BASIS-vectors are now :
 -----------------------------------------------------------------------------
  energy-cutoff  :      600.00
  volume of cell :     1187.65
      direct lattice vectors                 reciprocal lattice vectors
     3.582562472 -0.000639444  0.000234182     0.279135797  0.033644599  0.000360277
    -1.793377110 14.878847002  0.008083729     0.000011953  0.067210588  0.000665271
    -0.002175324 -0.220542434 22.280847482    -0.000002938 -0.000024738  0.044881351
  length of vectors
     3.582562536 14.986539124 22.281939059     0.281156330  0.067213882  0.044881358

VASP's OUTCAR for polymorph S4, relaxed in r2SCAN+D3(BJ)
  FREE ENERGIE OF THE ION-ELECTRON SYSTEM (eV)
  ---------------------------------------------------
  free  energy   TOTEN  =      -458.86029851 eV
  energy  without entropy=     -458.86029851  energy(sigma->0) =     -458.86029851
 Edisp (eV)   -4.18887
  in kB      -0.27066    -6.15281     0.20768    -0.00000    -0.00000    -0.28706
  external pressure =       -2.07 kB  Pullay stress =        0.00 kB
 VOLUME and BASIS-vectors are now :
 -----------------------------------------------------------------------------
  energy-cutoff  :      600.00
  volume of cell :      786.94
      direct lattice vectors                 reciprocal lattice vectors
    -0.000000000 -3.576601834 -0.000000000    -0.033857497 -0.279595003 -0.007237331
   -14.765491098  1.788300917 -0.010697992    -0.067714995  0.000000000 -0.014474661
     3.184798368 -0.000000000-14.899043452     0.000048622  0.000000000 -0.067108010
  length of vectors
     3.576601834 14.873394434 15.235630490     0.281730500  0.069244757  0.067108027

VASP's OUTCAR for polymorph S4, relaxed in r2SCAN+D4
  FREE ENERGIE OF THE ION-ELECTRON SYSTEM (eV)
  ---------------------------------------------------
  free  energy   TOTEN  =      -457.77692665 eV
  energy  without entropy=     -457.77692665  energy(sigma->0) =     -457.77692665
  Edisp (eV):   -3.04727
  in kB      -0.28652    -6.04226     0.07691    -0.00000    -0.00000    -0.26674
  external pressure =       -2.08 kB  Pullay stress =        0.00 kB
 VOLUME and BASIS-vectors are now :
 -----------------------------------------------------------------------------
  energy-cutoff  :      600.00
  volume of cell :      800.38
      direct lattice vectors                 reciprocal lattice vectors
    -0.000000000 -3.581132722 -0.000000000    -0.033515175 -0.279241256 -0.007176241
   -14.914364927  1.790566361 -0.019850459    -0.067030350  0.000000000 -0.014352483
     3.207775485 -0.000000000-14.981262733     0.000088816  0.000000000 -0.066731030
  length of vectors
     3.581132722 15.021478060 15.320837335     0.281336888  0.068549701  0.066731089

VASP's OUTCAR for polymorph S4, relaxed in r2SCAN+rVV10
  FREE ENERGIE OF THE ION-ELECTRON SYSTEM (eV)
  ---------------------------------------------------
  free  energy   TOTEN  =      -449.75044418 eV
  energy  without entropy=     -449.75044418  energy(sigma->0) =     -449.75044418
  in kB      -6.45642    -0.30532     0.00172    -0.00223    -0.18312     0.00203
  external pressure =       -2.25 kB  Pullay stress =        0.00 kB
 VOLUME and BASIS-vectors are now :
 -----------------------------------------------------------------------------
  energy-cutoff  :      600.00
  volume of cell :      791.42
      direct lattice vectors                 reciprocal lattice vectors
     3.582472036 -0.001597482  0.000925147     0.279150007  0.033738771  0.007354806
    -1.788286946 14.791197175  0.022230091     0.000026370  0.067589035  0.014593556
    -0.003747856 -3.223907742 14.931310615    -0.000017335 -0.000102719  0.066951174
  length of vectors
     3.582472512 14.898925406 15.275393019     0.281277664  0.069146585  0.066951255

VASP's OUTCAR for polymorph S5, relaxed in r2SCAN+D3(BJ)
  FREE ENERGIE OF THE ION-ELECTRON SYSTEM (eV)
  ---------------------------------------------------
  free  energy   TOTEN  =      -688.23304190 eV
  energy  without entropy=     -688.23304190  energy(sigma->0) =     -688.23304190
 Edisp (eV)   -6.26182
  in kB      -6.23471    -0.18394     0.17807    -0.00109    -0.06876    -0.00048
  external pressure =       -2.08 kB  Pullay stress =        0.00 kB
 VOLUME and BASIS-vectors are now :
 -----------------------------------------------------------------------------
  energy-cutoff  :      600.00
  volume of cell :     1189.47
      direct lattice vectors                 reciprocal lattice vectors
     3.575962824 -0.000656321  0.000056326     0.279639148 -0.031413394  0.003266387
     1.775498682 15.804902555 -0.004076632     0.000011721  0.063268413 -0.006890275
     0.011642324  2.291910519 21.044976105    -0.000000746  0.000012340  0.047515935
  length of vectors
     3.575962885 15.904318815 21.169412099     0.281416993  0.063642502  0.047515937

VASP's OUTCAR for polymorph S5, relaxed in r2SCAN+D4
  FREE ENERGIE OF THE ION-ELECTRON SYSTEM (eV)
  ---------------------------------------------------
  free  energy   TOTEN  =      -686.60510509 eV
  energy  without entropy=     -686.60510509  energy(sigma->0) =     -686.60510509
  Edisp (eV):   -4.54499
  in kB      -6.17259    -0.22968     0.04959     0.00166    -0.04545     0.00334
  external pressure =       -2.12 kB  Pullay stress =        0.00 kB
 VOLUME and BASIS-vectors are now :
 -----------------------------------------------------------------------------
  energy-cutoff  :      600.00
  volume of cell :     1210.73
      direct lattice vectors                 reciprocal lattice vectors
     3.580569794 -0.000547377  0.000040103     0.279280364 -0.031116671  0.003288418
     1.778271646 15.962292293  0.017344943     0.000009656  0.062654098 -0.006930052
     0.011631900  2.343326575 21.185861547    -0.000000537 -0.000051236  0.047206958
  length of vectors
     3.580569837 16.061049970 21.315066132     0.281027726  0.063036194  0.047206985

VASP's OUTCAR for polymorph S5, relaxed in r2SCAN+rVV10
  FREE ENERGIE OF THE ION-ELECTRON SYSTEM (eV)
  ---------------------------------------------------
  free  energy   TOTEN  =      -674.55439265 eV
  energy  without entropy=     -674.55439265  energy(sigma->0) =     -674.55439265
  in kB      -6.44559    -0.45818     0.04883    -0.01284    -0.14021     0.00050
  external pressure =       -2.28 kB  Pullay stress =        0.00 kB
 VOLUME and BASIS-vectors are now :
 -----------------------------------------------------------------------------
  energy-cutoff  :      600.00
  volume of cell :     1196.76
      direct lattice vectors                 reciprocal lattice vectors
     3.581275201 -0.000165610  0.000640975     0.279228093 -0.031407859  0.003360974
     1.781780800 15.838586133 -0.019987885     0.000004167  0.063127684 -0.006970346
     0.008081912  2.329291173 21.095479748    -0.000008480  0.000060768  0.047396814
  length of vectors
     3.581275262 15.938505357 21.223687909     0.281009035  0.063511339  0.047396853

VASP's OUTCAR for polymorph S6, relaxed in r2SCAN+D3(BJ)
  FREE ENERGIE OF THE ION-ELECTRON SYSTEM (eV)
  ---------------------------------------------------
  free  energy   TOTEN  =      -688.25370843 eV
  energy  without entropy=     -688.25370843  energy(sigma->0) =     -688.25370843
 Edisp (eV)   -6.33750
  in kB      -6.43750    -0.43977     0.05778    -0.00986     0.07052     0.00868
  external pressure =       -2.27 kB  Pullay stress =        0.00 kB
 VOLUME and BASIS-vectors are now :
 -----------------------------------------------------------------------------
  energy-cutoff  :      600.00
  volume of cell :     1170.92
      direct lattice vectors                 reciprocal lattice vectors
     3.578682787  0.000579313  0.000000991     0.279432408  0.000087020  0.000027112
    -0.004619793 14.828627002  0.019844116    -0.000010917  0.067436326  0.000595652
    -0.002080112 -0.194893660 22.064704658    -0.000000003 -0.000060650  0.045320714
  length of vectors
     3.578682833 14.828640999 22.065565470     0.279432423  0.067438958  0.045320755

VASP's OUTCAR for polymorph S6, relaxed in r2SCAN+D4
  FREE ENERGIE OF THE ION-ELECTRON SYSTEM (eV)
  ---------------------------------------------------
  free  energy   TOTEN  =      -686.61825770 eV
  energy  without entropy=     -686.61825770  energy(sigma->0) =     -686.61825770
  Edisp (eV):   -4.58709
  in kB      -6.37464    -0.49266    -0.11694    -0.00946     0.02700     0.01834
  external pressure =       -2.33 kB  Pullay stress =        0.00 kB
 VOLUME and BASIS-vectors are now :
 -----------------------------------------------------------------------------
  energy-cutoff  :      600.00
  volume of cell :     1197.08
      direct lattice vectors                 reciprocal lattice vectors
     3.582866116  0.000455431 -0.000080756     0.279106148  0.000095670  0.000033694
    -0.005142077 15.020754806 -0.054878858    -0.000008442  0.066577926  0.000924792
    -0.002579481 -0.308985542 22.244559360     0.000000992  0.000164253  0.044957094
  length of vectors
     3.582866146 15.020855936 22.246705370     0.279106166  0.066584349  0.044957394

VASP's OUTCAR for polymorph S6, relaxed in r2SCAN+rVV10
  FREE ENERGIE OF THE ION-ELECTRON SYSTEM (eV)
  ---------------------------------------------------
  free  energy   TOTEN  =      -674.57518651 eV
  energy  without entropy=     -674.57518651  energy(sigma->0) =     -674.57518651
  in kB      -6.88792    -0.69397    -0.36305     0.01505     0.08786    -0.01857
  external pressure =       -2.65 kB  Pullay stress =        0.00 kB
 VOLUME and BASIS-vectors are now :
 -----------------------------------------------------------------------------
  energy-cutoff  :      600.00
  volume of cell :     1180.05
      direct lattice vectors                 reciprocal lattice vectors
     3.584473203  0.001043244  0.000253821     0.278980957  0.000213242  0.000046465
    -0.011359436 14.874389026 -0.059933591    -0.000019597  0.067231301  0.000412912
    -0.003582414 -0.135935886 22.133248600    -0.000003252  0.000182050  0.045182013
  length of vectors
     3.584473363 14.874514108 22.133666325     0.278981043  0.067232572  0.045182380

VASP's OUTCAR for polymorph S7, relaxed in r2SCAN+D3(BJ)
  FREE ENERGIE OF THE ION-ELECTRON SYSTEM (eV)
  ---------------------------------------------------
  free  energy   TOTEN  =      -458.79683554 eV
  energy  without entropy=     -458.79683554  energy(sigma->0) =     -458.79683554
 Edisp (eV)   -4.14619
  in kB      -0.51829    -6.13626    -0.06766    -0.00000    -0.00000    -0.08385
  external pressure =       -2.24 kB  Pullay stress =        0.00 kB
 VOLUME and BASIS-vectors are now :
 -----------------------------------------------------------------------------
  energy-cutoff  :      600.00
  volume of cell :      799.52
      direct lattice vectors                 reciprocal lattice vectors
     0.000000000 -3.580208121 -0.000000000    -0.034212299 -0.279313371 -0.008616127
   -14.615279038  1.790104060  0.002588397    -0.068424599  0.000000000 -0.017232254
     3.848234022 -0.000000000-15.280291878    -0.000011591  0.000000000 -0.065446695
  length of vectors
     3.580208121 14.724498654 15.757418093     0.281532731  0.070561153  0.065446696

VASP's OUTCAR for polymorph S7, relaxed in r2SCAN+D4
  FREE ENERGIE OF THE ION-ELECTRON SYSTEM (eV)
  ---------------------------------------------------
  free  energy   TOTEN  =      -457.72326633 eV
  energy  without entropy=     -457.72326633  energy(sigma->0) =     -457.72326633
  Edisp (eV):   -3.00884
  in kB      -0.34191    -5.83140     0.04654    -0.00000    -0.00000    -0.04370
  external pressure =       -2.04 kB  Pullay stress =        0.00 kB
 VOLUME and BASIS-vectors are now :
 -----------------------------------------------------------------------------
  energy-cutoff  :      600.00
  volume of cell :      815.85
      direct lattice vectors                 reciprocal lattice vectors
     0.000000000 -3.583233880 -0.000000000    -0.033770787 -0.279077513 -0.008503487
   -14.800401051  1.791616940 -0.021028407    -0.067541573  0.000000000 -0.017006974
     3.872249920 -0.000000000-15.378270791     0.000092357  0.000000000 -0.065003561
  length of vectors
     3.583233880 14.908460843 15.858295368     0.281241949  0.069649848  0.065003627

VASP's OUTCAR for polymorph S7, relaxed in r2SCAN+rVV10
  FREE ENERGIE OF THE ION-ELECTRON SYSTEM (eV)
  ---------------------------------------------------
  free  energy   TOTEN  =      -449.70263563 eV
  energy  without entropy=     -449.70263563  energy(sigma->0) =     -449.70263563
  in kB      -0.67453    -6.45894    -0.21541     0.00000    -0.00000    -0.05776
  external pressure =       -2.45 kB  Pullay stress =        0.00 kB
 VOLUME and BASIS-vectors are now :
 -----------------------------------------------------------------------------
  energy-cutoff  :      600.00
  volume of cell :      805.58
      direct lattice vectors                 reciprocal lattice vectors
    -0.000000000 -3.585607353 -0.000000000    -0.034114081 -0.278892779 -0.008564253
   -14.658793918  1.792803676  0.008323419    -0.068228162  0.000000000 -0.017128507
     3.848274729  0.000000000-15.328873259    -0.000037047  0.000000000 -0.065245667
  length of vectors
     3.585607353 14.768021310 15.804542821     0.281101938  0.070345347  0.065245678

VASP's OUTCAR for polymorph S8, relaxed in r2SCAN+D3(BJ)
  FREE ENERGIE OF THE ION-ELECTRON SYSTEM (eV)
  ---------------------------------------------------
  free  energy   TOTEN  =      -917.51292757 eV
  energy  without entropy=     -917.51292757  energy(sigma->0) =     -917.51292757
 Edisp (eV)   -8.19904
  in kB      -0.38762    -6.14177     0.37489     0.00000     0.00000    -0.03015
  external pressure =       -2.05 kB  Pullay stress =        0.00 kB
 VOLUME and BASIS-vectors are now :
 -----------------------------------------------------------------------------
  energy-cutoff  :      600.00
  volume of cell :     1619.41
      direct lattice vectors                 reciprocal lattice vectors
    -0.000000000 -3.579769609  0.000000000    -0.033921571 -0.279347586 -0.008735646
   -14.741532796  1.789884804  0.006404322    -0.067828984  0.000000000  0.015115443
    -6.837899062  1.789884804-30.684362604    -0.000014157 -0.000000000 -0.032586735
  length of vectors
     3.579769609 14.849798578 31.487944671     0.281535182  0.069492789  0.032586738

VASP's OUTCAR for polymorph S8, relaxed in r2SCAN+D4
  FREE ENERGIE OF THE ION-ELECTRON SYSTEM (eV)
  ---------------------------------------------------
  free  energy   TOTEN  =      -915.38999080 eV
  energy  without entropy=     -915.38999080  energy(sigma->0) =     -915.38999080
  Edisp (eV):   -5.96499
  in kB      -0.35619    -6.03387     0.28237     0.00000     0.00000    -0.00145
  external pressure =       -2.04 kB  Pullay stress =        0.00 kB
 VOLUME and BASIS-vectors are now :
 -----------------------------------------------------------------------------
  energy-cutoff  :      600.00
  volume of cell :     1647.55
      direct lattice vectors                 reciprocal lattice vectors
     0.000000000 -3.583664035  0.000000000    -0.033583242 -0.279044015 -0.008608690
   -14.882217945  1.791832017 -0.024031312    -0.067218755  0.000000000  0.015153688
    -6.966730148  1.791832017-30.903032654     0.000052272 -0.000000000 -0.032371068
  length of vectors
     3.583664035 14.989718158 31.729220258     0.281189448  0.068905699  0.032371110

VASP's OUTCAR for polymorph S8, relaxed in r2SCAN+rVV10
  FREE ENERGIE OF THE ION-ELECTRON SYSTEM (eV)
  ---------------------------------------------------
  free  energy   TOTEN  =      -899.32317024 eV
  energy  without entropy=     -899.32317024  energy(sigma->0) =     -899.32317024
  in kB      -0.54371    -6.27297     0.11246     0.00000     0.00000    -0.08161
  external pressure =       -2.23 kB  Pullay stress =        0.00 kB
 VOLUME and BASIS-vectors are now :
 -----------------------------------------------------------------------------
  energy-cutoff  :      600.00
  volume of cell :     1629.10
      direct lattice vectors                 reciprocal lattice vectors
     0.000000000 -3.584626989  0.000000000    -0.033864312 -0.278969054 -0.008691195
   -14.765200254  1.792313495  0.001535061    -0.067725245  0.000000000  0.015106539
    -6.865448633  1.792313495-30.779002642    -0.000003378 -0.000000000 -0.032488928
  length of vectors
     3.584626989 14.873584927 31.586290954     0.281151314  0.069389598  0.032488928

VASP's OUTCAR for polymorph S317, relaxed in r2SCAN+D3(BJ)
  FREE ENERGIE OF THE ION-ELECTRON SYSTEM (eV)
  ---------------------------------------------------
  free  energy   TOTEN  =      -229.01666875 eV
  energy  without entropy=     -229.01666875  energy(sigma->0) =     -229.01666875
 Edisp (eV)   -2.26536
  in kB      -0.60374    -2.87991    -0.59768    -0.00000    -0.00000    -0.15253
  external pressure =       -1.36 kB  Pullay stress =        0.00 kB
 VOLUME and BASIS-vectors are now :
 -----------------------------------------------------------------------------
  energy-cutoff  :      600.00
  volume of cell :      362.72
      direct lattice vectors                 reciprocal lattice vectors
    -0.000000000 -3.576807282 -0.000000000    -0.070738904 -0.279578943 -0.006386241
    -7.068103484  1.788403641 -0.001583026    -0.141477807  0.000000000 -0.012772483
     1.295249574 -0.000000000-14.347177062     0.000015610  0.000000000 -0.069698713
  length of vectors
     3.576807282  7.290848850 14.405525367     0.288459983  0.142053181  0.069698715

VASP's OUTCAR for polymorph S317, relaxed in r2SCAN+D4
  FREE ENERGIE OF THE ION-ELECTRON SYSTEM (eV)
  ---------------------------------------------------
  free  energy   TOTEN  =      -228.41998080 eV
  energy  without entropy=     -228.41998080  energy(sigma->0) =     -228.41998080
  Edisp (eV):   -1.63566
  in kB      -0.74412    -2.92958    -0.82366    -0.00000    -0.00000    -0.12150
  external pressure =       -1.50 kB  Pullay stress =        0.00 kB
 VOLUME and BASIS-vectors are now :
 -----------------------------------------------------------------------------
  energy-cutoff  :      600.00
  volume of cell :      369.08
      direct lattice vectors                 reciprocal lattice vectors
     0.000000000 -3.582878300 -0.000000000    -0.070050672 -0.279105210 -0.006328886
    -7.137366570  1.791439150 -0.003582923    -0.140101344  0.000000000 -0.012657772
     1.303916019 -0.000000000-14.432270723     0.000034781  0.000000000 -0.069286023
  length of vectors
     3.582878300  7.358754557 14.491053626     0.287831321  0.140671979  0.069286032

VASP's OUTCAR for polymorph S317, relaxed in r2SCAN+rVV10
  FREE ENERGIE OF THE ION-ELECTRON SYSTEM (eV)
  ---------------------------------------------------
  free  energy   TOTEN  =      -224.45105406 eV
  energy  without entropy=     -224.45105406  energy(sigma->0) =     -224.45105406
  in kB      -0.69505    -3.05884    -0.88740    -0.00000     0.00000     0.00898
  external pressure =       -1.55 kB  Pullay stress =        0.00 kB
 VOLUME and BASIS-vectors are now :
 -----------------------------------------------------------------------------
  energy-cutoff  :      600.00
  volume of cell :      364.84
      direct lattice vectors                 reciprocal lattice vectors
    -0.000000000 -3.583039506  0.000000000    -0.070567774 -0.279092653 -0.006521590
    -7.084171223  1.791519753 -0.013157280    -0.141135548  0.000000000 -0.013043180
     1.328108185  0.000000000-14.370979429     0.000129216 -0.000000000 -0.069572738
  length of vectors
     3.583039506  7.307201794 14.432218163     0.287949736  0.141736966  0.069572858

VASP's OUTCAR for SiO2, relaxed in r2SCAN+D3(BJ)
  FREE ENERGIE OF THE ION-ELECTRON SYSTEM (eV)
  ---------------------------------------------------
  free  energy   TOTEN  =       -90.21626904 eV
  energy  without entropy=      -90.21626904  energy(sigma->0) =      -90.21626904
 Edisp (eV)   -0.64132
  in kB      -1.89865    -1.89865    -1.84563     0.00000    -0.00000     0.00000
  external pressure =       -1.88 kB  Pullay stress =        0.00 kB
 VOLUME and BASIS-vectors are now :
 -----------------------------------------------------------------------------
  energy-cutoff  :      600.00
  volume of cell :      110.76
      direct lattice vectors                 reciprocal lattice vectors
     4.875228113 -0.000000000  0.000000000     0.205118607  0.118425283 -0.000000000
    -2.437614056  4.222071395  0.000000000     0.000000000  0.236850566 -0.000000000
     0.000000000  0.000000000  5.381095878    -0.000000000 -0.000000000  0.185835752
  length of vectors
     4.875228113  4.875228113  5.381095878     0.236850566  0.236850566  0.185835752

VASP's OUTCAR for SiO2, relaxed in r2SCAN+D4
  FREE ENERGIE OF THE ION-ELECTRON SYSTEM (eV)
  ---------------------------------------------------
  free  energy   TOTEN  =       -90.22585399 eV
  energy  without entropy=      -90.22585399  energy(sigma->0) =      -90.22585399
  Edisp (eV):   -0.64903
  in kB      -1.91612    -1.91612    -1.86270    -0.00000     0.00000     0.00000
  external pressure =       -1.90 kB  Pullay stress =        0.00 kB
 VOLUME and BASIS-vectors are now :
 -----------------------------------------------------------------------------
  energy-cutoff  :      600.00
  volume of cell :      111.11
      direct lattice vectors                 reciprocal lattice vectors
     4.880878054  0.000000000  0.000000000     0.204881169  0.118288198  0.000000000
    -2.440439027  4.226964388  0.000000000     0.000000000  0.236576396  0.000000000
     0.000000000  0.000000000  5.385689449     0.000000000  0.000000000  0.185677249
  length of vectors
     4.880878054  4.880878054  5.385689449     0.236576396  0.236576396  0.185677249

VASP's OUTCAR for SiO2, relaxed in r2SCAN+rVV10
  FREE ENERGIE OF THE ION-ELECTRON SYSTEM (eV)
  ---------------------------------------------------
  free  energy   TOTEN  =       -88.09427879 eV
  energy  without entropy=      -88.09427879  energy(sigma->0) =      -88.09427879
  in kB      -2.00902    -2.00902    -1.93903    -0.00000    -0.00000     0.00000
  external pressure =       -1.99 kB  Pullay stress =        0.00 kB
 VOLUME and BASIS-vectors are now :
 -----------------------------------------------------------------------------
  energy-cutoff  :      600.00
  volume of cell :      110.13
      direct lattice vectors                 reciprocal lattice vectors
     4.864366276  0.000000000  0.000000000     0.205576625  0.118689720 -0.000000000
    -2.432183138  4.212664768  0.000000000     0.000000000  0.237379439  0.000000000
     0.000000000  0.000000000  5.374100501     0.000000000 -0.000000000  0.186077651
  length of vectors
     4.864366276  4.864366276  5.374100501     0.237379439  0.237379439  0.186077651

VASP's OUTCAR for ZrSe2, relaxed in r2SCAN+D3(BJ)
  FREE ENERGIE OF THE ION-ELECTRON SYSTEM (eV)
  ---------------------------------------------------
  free  energy   TOTEN  =       -58.45327612 eV
  energy  without entropy=      -58.45327612  energy(sigma->0) =      -58.45327612
 Edisp (eV)   -0.54342
  in kB      -4.85114    -4.85114    -1.50890     0.00000     0.00000     0.00000
  external pressure =       -3.74 kB  Pullay stress =        0.00 kB
 VOLUME and BASIS-vectors are now :
 -----------------------------------------------------------------------------
  energy-cutoff  :      600.00
  volume of cell :       76.83
      direct lattice vectors                 reciprocal lattice vectors
     3.795516184  0.000000000  0.000000000     0.263468775  0.152113768 -0.000000000
    -1.897758092  3.287013436  0.000000000     0.000000000  0.304227536  0.000000000
     0.000000000  0.000000000  6.158528367     0.000000000 -0.000000000  0.162376454
  length of vectors
     3.795516184  3.795516184  6.158528367     0.304227536  0.304227536  0.162376454

VASP's OUTCAR for ZrSe2, relaxed in r2SCAN+D4
  FREE ENERGIE OF THE ION-ELECTRON SYSTEM (eV)
  ---------------------------------------------------
  free  energy   TOTEN  =       -58.23372554 eV
  energy  without entropy=      -58.23372554  energy(sigma->0) =      -58.23372554
  Edisp (eV):   -0.31540
  in kB      -4.97006    -4.97006    -1.72386     0.00000    -0.00000     0.00000
  external pressure =       -3.89 kB  Pullay stress =        0.00 kB
 VOLUME and BASIS-vectors are now :
 -----------------------------------------------------------------------------
  energy-cutoff  :      600.00
  volume of cell :       78.50
      direct lattice vectors                 reciprocal lattice vectors
     3.807077249  0.000000000  0.000000000     0.262668692  0.151651840  0.000000000
    -1.903538624  3.297025612  0.000000000     0.000000000  0.303303680  0.000000000
     0.000000000  0.000000000  6.253629903     0.000000000  0.000000000  0.159907128
  length of vectors
     3.807077249  3.807077249  6.253629903     0.303303680  0.303303680  0.159907128

VASP's OUTCAR for ZrSe2, relaxed in r2SCAN+rVV10
  FREE ENERGIE OF THE ION-ELECTRON SYSTEM (eV)
  ---------------------------------------------------
  free  energy   TOTEN  =       -57.37668160 eV
  energy  without entropy=      -57.37668160  energy(sigma->0) =      -57.37668160
  in kB      -4.98160    -4.98160    -0.47489    -0.00000     0.00000    -0.00000
  external pressure =       -3.48 kB  Pullay stress =        0.00 kB
 VOLUME and BASIS-vectors are now :
 -----------------------------------------------------------------------------
  energy-cutoff  :      600.00
  volume of cell :       77.21
      direct lattice vectors                 reciprocal lattice vectors
     3.802890800 -0.000000000  0.000000000     0.262957853  0.151818787 -0.000000000
    -1.901445400  3.293400041  0.000000000     0.000000000  0.303637574 -0.000000000
     0.000000000  0.000000000  6.164645377    -0.000000000 -0.000000000  0.162215333
  length of vectors
     3.802890800  3.802890800  6.164645377     0.303637574  0.303637574  0.162215333

VASP's OUTCAR for SiSe2 (P2_1/c), relaxed in r2SCAN+D3(BJ)
  FREE ENERGIE OF THE ION-ELECTRON SYSTEM (eV)
  ---------------------------------------------------
  free  energy   TOTEN  =      -157.45483123 eV
  energy  without entropy=     -157.45483123  energy(sigma->0) =     -157.45483123
 Edisp (eV)   -1.64588
  in kB       0.14286    -0.32811     0.20810     0.00000     0.00000     0.06942
  external pressure =        0.01 kB  Pullay stress =        0.00 kB
 VOLUME and BASIS-vectors are now :
 -----------------------------------------------------------------------------
  energy-cutoff  :      600.00
  volume of cell :      319.40
      direct lattice vectors                 reciprocal lattice vectors
    -1.379045598  0.000000000  5.994431252    -0.000503673 -0.000000000  0.166705626
     6.447377007 -0.000000000  0.019479647     0.154994102  0.000000000  0.035657083
    -0.000000000  8.258578256  0.000000000     0.000000000  0.121086217  0.000000000
  length of vectors
     6.151013965  6.447406434  8.258578256     0.166706387  0.159042760  0.121086217

VASP's OUTCAR for SiSe2 (P2_1/c), relaxed in r2SCAN+D4
  FREE ENERGIE OF THE ION-ELECTRON SYSTEM (eV)
  ---------------------------------------------------
  free  energy   TOTEN  =      -157.19971341 eV
  energy  without entropy=     -157.19971341  energy(sigma->0) =     -157.19971341
  Edisp (eV):   -1.37252
  in kB       0.10311    -0.35894     0.17181     0.00000     0.00000     0.06216
  external pressure =       -0.03 kB  Pullay stress =        0.00 kB
 VOLUME and BASIS-vectors are now :
 -----------------------------------------------------------------------------
  energy-cutoff  :      600.00
  volume of cell :      323.44
      direct lattice vectors                 reciprocal lattice vectors
    -1.378908128  0.000000000  6.003527118    -0.000723180 -0.000000000  0.166402647
     6.483979517 -0.000000000  0.028179146     0.154072480  0.000000000  0.035387830
    -0.000000000  8.300727077  0.000000000     0.000000000  0.120471374  0.000000000
  length of vectors
     6.159847846  6.484040749  8.300727077     0.166404218  0.158084242  0.120471374

VASP's OUTCAR for SiSe2 (P2_1/c), relaxed in r2SCAN+rVV10
  FREE ENERGIE OF THE ION-ELECTRON SYSTEM (eV)
  ---------------------------------------------------
  free  energy   TOTEN  =      -154.15842676 eV
  energy  without entropy=     -154.15842676  energy(sigma->0) =     -154.15842676
  in kB       0.01141    -0.36762     0.43232     0.00000     0.00000     0.16707
  external pressure =        0.03 kB  Pullay stress =        0.00 kB
 VOLUME and BASIS-vectors are now :
 -----------------------------------------------------------------------------
  energy-cutoff  :      600.00
  volume of cell :      320.03
      direct lattice vectors                 reciprocal lattice vectors
    -1.447692732 -0.000000000  5.982291050    -0.001321827  0.000000000  0.166840161
     6.461662059  0.000000000  0.051193912     0.154462798 -0.000000000  0.037379437
     0.000000000  8.263190104  0.000000000    -0.000000000  0.121018637  0.000000000
  length of vectors
     6.154967137  6.461864853  8.263190104     0.166845397  0.158921296  0.121018637

VASP's OUTCAR for SiSe2 (Ibam), relaxed in r2SCAN+D3(BJ)
  FREE ENERGIE OF THE ION-ELECTRON SYSTEM (eV)
  ---------------------------------------------------
  free  energy   TOTEN  =       -78.64417016 eV
  energy  without entropy=      -78.64417016  energy(sigma->0) =      -78.64417016
 Edisp (eV)   -0.77719
  in kB       0.06158     0.01153     0.15704     0.00000     0.00000     0.00000
  external pressure =        0.08 kB  Pullay stress =        0.00 kB
 VOLUME and BASIS-vectors are now :
 -----------------------------------------------------------------------------
  energy-cutoff  :      600.00
  volume of cell :      168.03
      direct lattice vectors                 reciprocal lattice vectors
    -0.000000000 -0.000000000  5.837012435    -0.000000000 -0.103377000  0.171320519
     5.951663684 -0.000000000 -0.000000000     0.168020247  0.103377000  0.000000000
    -2.975831842  4.836665780  2.918506217     0.000000000  0.206754001  0.000000000
  length of vectors
     5.837012435  5.951663684  6.384871930     0.200093789  0.197275461  0.206754001

VASP's OUTCAR for SiSe2 (Ibam), relaxed in r2SCAN+D4
  FREE ENERGIE OF THE ION-ELECTRON SYSTEM (eV)
  ---------------------------------------------------
  free  energy   TOTEN  =       -78.52733165 eV
  energy  without entropy=      -78.52733165  energy(sigma->0) =      -78.52733165
  Edisp (eV):   -0.64884
  in kB      -0.06643    -0.08162     0.14095    -0.00000     0.00000     0.00000
  external pressure =       -0.00 kB  Pullay stress =        0.00 kB
 VOLUME and BASIS-vectors are now :
 -----------------------------------------------------------------------------
  energy-cutoff  :      600.00
  volume of cell :      170.67
      direct lattice vectors                 reciprocal lattice vectors
     0.000000000  0.000000000  5.844842941    -0.000000000 -0.102684249  0.171090996
     5.996802570 -0.000000000  0.000000000     0.166755532  0.102684249  0.000000000
    -2.998401285  4.869295962  2.922421471     0.000000000  0.205368498  0.000000000
  length of vectors
     5.844842941  5.996802570  6.421915655     0.199539931  0.195835294  0.205368498

VASP's OUTCAR for SiSe2 (Ibam), relaxed in r2SCAN+rVV10
  FREE ENERGIE OF THE ION-ELECTRON SYSTEM (eV)
  ---------------------------------------------------
  free  energy   TOTEN  =       -76.99293037 eV
  energy  without entropy=      -76.99293037  energy(sigma->0) =      -76.99293037
  in kB      -0.69191    -0.37904     0.04043     0.00000     0.00000     0.00000
  external pressure =       -0.34 kB  Pullay stress =        0.00 kB
 VOLUME and BASIS-vectors are now :
 -----------------------------------------------------------------------------
  energy-cutoff  :      600.00
  volume of cell :      168.27
      direct lattice vectors                 reciprocal lattice vectors
    -0.000000000 -0.000000000  5.845844375     0.000000000 -0.103855488  0.171061687
     5.978908078  0.000000000 -0.000000000     0.167254620  0.103855488  0.000000000
    -2.989454039  4.814382055  2.922922187    -0.000000000  0.207710977  0.000000000
  length of vectors
     5.845844375  5.978908078  6.376408404     0.200120122  0.196875774  0.207710977
